# Powder patterns and thermal motion: Ho2Re3H18, polymorph S24

DFT here is VASP in r²SCAN+rVV10.

The nominal charges in Ho2Re3H18 are Ho +3, Re +4 and H -1.

Conventional cell of polymorph S24 at 300 K, from DFT's static cell and the learned potential's expansion by zero-point and thermal motion together
| Space group | a (Å) | b | c | α (°) | β | γ |
| --- | --- | --- | --- | --- | --- | --- |
| P1 | 4.601 | 8.449 | 9.604 | 104.7 | 91.4 | 105.7 |

Its highest X-ray peaks from 2θ = 3.1° to 70°, simulated for a wavelength of 1.5406 Å and lines 0.12° wide, each given by the reflection that adds the most at its top, and how far the learned potential's own cell would shift that
| h k l | d (Å) | 2θ (°) | Peak's height (highest = 100) | Shift in 2θ (°) |
| --- | --- | --- | --- | --- |
| 1 0 −2 | 3.362 | 26.49 | 96 | 0.23 |
| 1 −1 2 | 3.281 | 27.16 | 93 | −0.03 |
| −1 2 2 | 2.578 | 34.77 | 100 | 0.21 |
| 1 1 2 | 2.531 | 35.43 | 94 | −0.03 |
| 1 2 −2 | 2.524 | 35.54 | 97 | 0.20 |
| 2 −1 0 | 2.300 | 39.14 | 96 | 0.21 |

Mean square displacements in S24 at 300 K, in the learned potential (Å²)
| H | Ho | Re |
| --- | --- | --- |
| 0.0274 | 0.0086 | 0.0049 |

Limits and warnings
Texture, absorption, anomalous scattering and diffuse scattering are left out.
In S24 41% of the rms force at 300 K isn't harmonic, so its values at that temperature and above are rough.
For Ho in S24 45% of the rms force isn't harmonic at 100 K, so that element's motion is rough from there.
No separate long-range electric term is added to the phonons, so the splitting of longitudinal from transverse optical modes is missing at Γ and rough near it.
Ordinary hydrogen gives neutrons a large incoherent background, and the deuteride's strengths would differ.
